# Tests for magnetic moments: K6Rb6Tl6Hg7Au7F32

The nominal charges in K6Rb6Tl6Hg7Au7F32 are K +1, Rb +1, Tl +1, Hg +1, Au +1 and F -1.

Our DFT code, spin-polarised r²SCAN, polymorph S103, seeded moments: parallel (some lines and columns)
Crystal: 64 atoms, lattice volume = 1221.273 Å³
Starting moments: Σ|m| = 64 μB on 64 of 64 sites
SCF iter   1: F=-312313.871706 eV  dr2=3.52e2  M=4.712 μB ∫|m|=12.907 μB
SCF iter   2: F=-312524.413740 eV  dr2=6.33e1  M=1.000 μB ∫|m|=7.696 μB
SCF iter  10: F=-312558.044499 eV  dr2=8.10e-4  M=-0.000 μB ∫|m|=0.249 μB
SCF iter  19: F=-312558.046109 eV  dr2=2.12e-9  M=-0.000 μB ∫|m|=0.000 μB
SCF converged after 19 iterations
Magnetization: -0.0000 μB (341.5000 up, 341.5000 down)
Absolute magnetization: 0.0001 μB (∫|ρ↑−ρ↓|, with the PAW one-centre terms)
E sigma→0 (E₀):  -312558.046109 eV

Our DFT code, spin-polarised r²SCAN, polymorph S103, seeded moments: opposed 1 (some lines and columns)
Crystal: 64 atoms, lattice volume = 1221.273 Å³
Starting moments: Σ|m| = 64 μB on 64 of 64 sites
SCF iter   1: F=-312323.595489 eV  dr2=3.42e2  M=0.885 μB ∫|m|=13.684 μB
SCF iter   2: F=-312524.924701 eV  dr2=6.14e1  M=-0.003 μB ∫|m|=8.394 μB
SCF iter  11: F=-312558.045963 eV  dr2=1.74e-4  M=-0.000 μB ∫|m|=0.052 μB
SCF iter  20: F=-312558.046109 eV  dr2=2.01e-10  M=0.000 μB ∫|m|=0.000 μB
SCF converged after 20 iterations
Magnetization: 0.0000 μB (341.5000 up, 341.5000 down)
Absolute magnetization: 0.0000 μB (∫|ρ↑−ρ↓|, with the PAW one-centre terms)
E sigma→0 (E₀):  -312558.046109 eV

Our DFT code, spin-polarised r²SCAN, polymorph S103, seeded moments: opposed 2 (some lines and columns)
Crystal: 64 atoms, lattice volume = 1221.273 Å³
Starting moments: Σ|m| = 64 μB on 64 of 64 sites
SCF iter   1: F=-312320.296526 eV  dr2=3.45e2  M=0.737 μB ∫|m|=13.749 μB
SCF iter   2: F=-312526.954622 eV  dr2=5.81e1  M=-0.035 μB ∫|m|=8.250 μB
SCF iter  11: F=-312558.045961 eV  dr2=1.63e-4  M=-0.000 μB ∫|m|=0.054 μB
SCF iter  20: F=-312558.046109 eV  dr2=1.79e-10  M=0.000 μB ∫|m|=0.000 μB
SCF converged after 20 iterations
Magnetization: 0.0000 μB (341.5000 up, 341.5000 down)
Absolute magnetization: 0.0000 μB (∫|ρ↑−ρ↓|, with the PAW one-centre terms)
E sigma→0 (E₀):  -312558.046109 eV

Fixed total moments in r²SCAN, polymorph S103
M (μB a cell)  E (eV)         above M = 0 (meV a cell)
1.6            -312557.43481  611.30
3.2            -312556.10624  1939.87
6.4            -312552.50668  5539.43
12.8           -312541.56396  16482.15
25.6           -312509.78765  48258.46

Our DFT code, spin-polarised r²SCAN, polymorph S36, seeded moments: parallel (some lines and columns)
Crystal: 64 atoms, lattice volume = 1208.784 Å³
Starting moments: Σ|m| = 64 μB on 64 of 64 sites
SCF iter   1: F=-312311.128205 eV  dr2=3.57e2  M=5.021 μB ∫|m|=13.006 μB
SCF iter   2: F=-312530.439599 eV  dr2=5.16e1  M=1.000 μB ∫|m|=7.296 μB
SCF iter  11: F=-312557.930100 eV  dr2=4.74e-3  M=0.000 μB ∫|m|=0.082 μB
SCF iter  20: F=-312557.933784 eV  dr2=5.33e-9  M=0.000 μB ∫|m|=0.000 μB
SCF converged after 20 iterations
Magnetization: 0.0000 μB (341.5000 up, 341.5000 down)
Absolute magnetization: 0.0001 μB (∫|ρ↑−ρ↓|, with the PAW one-centre terms)
E sigma→0 (E₀):  -312557.933784 eV

Our DFT code, spin-polarised r²SCAN, polymorph S36, seeded moments: opposed 1 (some lines and columns)
Crystal: 64 atoms, lattice volume = 1208.784 Å³
Starting moments: Σ|m| = 64 μB on 64 of 64 sites
SCF iter   1: F=-312319.524347 eV  dr2=3.48e2  M=0.562 μB ∫|m|=13.495 μB
SCF iter   2: F=-312524.521999 eV  dr2=6.14e1  M=-0.000 μB ∫|m|=8.353 μB
SCF iter  11: F=-312557.933632 eV  dr2=1.60e-4  M=-0.000 μB ∫|m|=0.055 μB
SCF iter  20: F=-312557.933784 eV  dr2=1.92e-10  M=0.000 μB ∫|m|=0.000 μB
SCF converged after 20 iterations
Magnetization: 0.0000 μB (341.5000 up, 341.5000 down)
Absolute magnetization: 0.0000 μB (∫|ρ↑−ρ↓|, with the PAW one-centre terms)
E sigma→0 (E₀):  -312557.933784 eV

Our DFT code, spin-polarised r²SCAN, polymorph S36, seeded moments: opposed 2 (some lines and columns)
Crystal: 64 atoms, lattice volume = 1208.784 Å³
Starting moments: Σ|m| = 64 μB on 64 of 64 sites
SCF iter   1: F=-312321.895486 eV  dr2=3.45e2  M=1.170 μB ∫|m|=13.347 μB
SCF iter   2: F=-312528.438515 eV  dr2=5.51e1  M=0.000 μB ∫|m|=8.050 μB
SCF iter  11: F=-312557.933625 eV  dr2=1.58e-4  M=-0.000 μB ∫|m|=0.057 μB
SCF iter  20: F=-312557.933784 eV  dr2=1.69e-10  M=0.000 μB ∫|m|=0.000 μB
SCF converged after 20 iterations
Magnetization: 0.0000 μB (341.5000 up, 341.5000 down)
Absolute magnetization: 0.0000 μB (∫|ρ↑−ρ↓|, with the PAW one-centre terms)
E sigma→0 (E₀):  -312557.933784 eV

Fixed total moments in r²SCAN, polymorph S36
M (μB a cell)  E (eV)         above M = 0 (meV a cell)
1.6            -312557.32951  604.28
3.2            -312555.97341  1960.38
6.4            -312552.26312  5670.66
12.8           -312541.27873  16655.06
25.6           -312509.84805  48085.73

Our DFT code, spin-polarised r²SCAN, polymorph S48, seeded moments: parallel (some lines and columns)
Crystal: 64 atoms, lattice volume = 1232.406 Å³
Starting moments: Σ|m| = 64 μB on 64 of 64 sites
SCF iter   1: F=-312307.972433 eV  dr2=3.59e2  M=4.345 μB ∫|m|=12.715 μB
SCF iter   2: F=-312522.787265 eV  dr2=6.62e1  M=1.000 μB ∫|m|=7.529 μB
SCF iter  10: F=-312558.002204 eV  dr2=6.17e-4  M=-0.000 μB ∫|m|=0.262 μB
SCF iter  19: F=-312558.003918 eV  dr2=1.06e-9  M=-0.000 μB ∫|m|=0.000 μB
SCF converged after 19 iterations
Magnetization: -0.0000 μB (341.5000 up, 341.5000 down)
Absolute magnetization: 0.0001 μB (∫|ρ↑−ρ↓|, with the PAW one-centre terms)
E sigma→0 (E₀):  -312558.003918 eV

Our DFT code, spin-polarised r²SCAN, polymorph S48, seeded moments: opposed 1 (some lines and columns)
Crystal: 64 atoms, lattice volume = 1232.406 Å³
Starting moments: Σ|m| = 64 μB on 64 of 64 sites
SCF iter   1: F=-312316.169320 eV  dr2=3.50e2  M=0.543 μB ∫|m|=13.762 μB
SCF iter   2: F=-312523.351803 eV  dr2=6.41e1  M=0.000 μB ∫|m|=8.371 μB
SCF iter  11: F=-312558.003743 eV  dr2=1.64e-4  M=-0.000 μB ∫|m|=0.061 μB
SCF iter  20: F=-312558.003918 eV  dr2=2.12e-10  M=0.000 μB ∫|m|=0.000 μB
SCF converged after 20 iterations
Magnetization: 0.0000 μB (341.5000 up, 341.5000 down)
Absolute magnetization: 0.0001 μB (∫|ρ↑−ρ↓|, with the PAW one-centre terms)
E sigma→0 (E₀):  -312558.003918 eV

Our DFT code, spin-polarised r²SCAN, polymorph S48, seeded moments: opposed 2 (some lines and columns)
Crystal: 64 atoms, lattice volume = 1232.406 Å³
Starting moments: Σ|m| = 64 μB on 64 of 64 sites
SCF iter   1: F=-312314.582684 eV  dr2=3.52e2  M=0.717 μB ∫|m|=13.545 μB
SCF iter   2: F=-312525.805737 eV  dr2=6.02e1  M=-0.007 μB ∫|m|=8.116 μB
SCF iter  11: F=-312558.003748 eV  dr2=1.51e-4  M=0.000 μB ∫|m|=0.062 μB
SCF iter  20: F=-312558.003918 eV  dr2=1.47e-10  M=-0.000 μB ∫|m|=0.000 μB
SCF converged after 20 iterations
Magnetization: -0.0000 μB (341.5000 up, 341.5000 down)
Absolute magnetization: 0.0000 μB (∫|ρ↑−ρ↓|, with the PAW one-centre terms)
E sigma→0 (E₀):  -312558.003918 eV

Fixed total moments in r²SCAN, polymorph S48
M (μB a cell)  E (eV)         above M = 0 (meV a cell)
1.6            -312557.45141  552.51
3.2            -312556.02619  1977.73
6.4            -312552.14015  5863.77
12.8           -312541.03479  16969.13
25.6           -312509.36878  48635.14

Our DFT code, spin-polarised r²SCAN, polymorph S57, seeded moments: parallel (some lines and columns)
Crystal: 64 atoms, lattice volume = 1218.925 Å³
Starting moments: Σ|m| = 64 μB on 64 of 64 sites
SCF iter   1: F=-312315.442906 eV  dr2=3.51e2  M=4.862 μB ∫|m|=12.958 μB
SCF iter   2: F=-312521.797221 eV  dr2=6.68e1  M=1.000 μB ∫|m|=7.633 μB
SCF iter  10: F=-312558.014233 eV  dr2=6.56e-4  M=0.000 μB ∫|m|=0.253 μB
SCF iter  19: F=-312558.015830 eV  dr2=1.47e-9  M=0.000 μB ∫|m|=0.000 μB
SCF converged after 19 iterations
Magnetization: 0.0000 μB (341.5000 up, 341.5000 down)
Absolute magnetization: 0.0001 μB (∫|ρ↑−ρ↓|, with the PAW one-centre terms)
E sigma→0 (E₀):  -312558.015830 eV

Our DFT code, spin-polarised r²SCAN, polymorph S57, seeded moments: opposed 1 (some lines and columns)
Crystal: 64 atoms, lattice volume = 1218.925 Å³
Starting moments: Σ|m| = 64 μB on 64 of 64 sites
SCF iter   1: F=-312324.893733 eV  dr2=3.41e2  M=-0.946 μB ∫|m|=13.772 μB
SCF iter   2: F=-312525.295592 eV  dr2=6.04e1  M=-0.000 μB ∫|m|=8.360 μB
SCF iter  11: F=-312558.015702 eV  dr2=1.44e-4  M=0.000 μB ∫|m|=0.048 μB
SCF iter  20: F=-312558.015830 eV  dr2=1.59e-10  M=0.000 μB ∫|m|=0.000 μB
SCF converged after 20 iterations
Magnetization: 0.0000 μB (341.5000 up, 341.5000 down)
Absolute magnetization: 0.0000 μB (∫|ρ↑−ρ↓|, with the PAW one-centre terms)
E sigma→0 (E₀):  -312558.015830 eV

Our DFT code, spin-polarised r²SCAN, polymorph S57, seeded moments: opposed 2 (some lines and columns)
Crystal: 64 atoms, lattice volume = 1218.925 Å³
Starting moments: Σ|m| = 64 μB on 64 of 64 sites
SCF iter   1: F=-312320.042965 eV  dr2=3.46e2  M=-1.305 μB ∫|m|=13.575 μB
SCF iter   2: F=-312526.720761 eV  dr2=5.80e1  M=0.000 μB ∫|m|=8.110 μB
SCF iter  11: F=-312558.015707 eV  dr2=1.33e-4  M=0.000 μB ∫|m|=0.048 μB
SCF iter  20: F=-312558.015830 eV  dr2=1.42e-10  M=0.000 μB ∫|m|=0.000 μB
SCF converged after 20 iterations
Magnetization: 0.0000 μB (341.5000 up, 341.5000 down)
Absolute magnetization: 0.0000 μB (∫|ρ↑−ρ↓|, with the PAW one-centre terms)
E sigma→0 (E₀):  -312558.015830 eV

Fixed total moments in r²SCAN, polymorph S57
M (μB a cell)  E (eV)         above M = 0 (meV a cell)
1.6            -312557.40233  613.50
3.2            -312556.21793  1797.90
6.4            -312552.47683  5539.00
12.8           -312541.30266  16713.17
25.6           -312509.4086   48607.23

Our DFT code, spin-polarised r²SCAN, polymorph S73, seeded moments: parallel (some lines and columns)
Crystal: 64 atoms, lattice volume = 1230.801 Å³
Starting moments: Σ|m| = 64 μB on 64 of 64 sites
SCF iter   1: F=-312314.307604 eV  dr2=3.53e2  M=4.394 μB ∫|m|=12.644 μB
SCF iter   2: F=-312523.465417 eV  dr2=6.42e1  M=1.000 μB ∫|m|=7.602 μB
SCF iter  10: F=-312557.994710 eV  dr2=4.12e-4  M=0.000 μB ∫|m|=0.248 μB
SCF iter  19: F=-312557.996201 eV  dr2=1.25e-9  M=0.000 μB ∫|m|=0.000 μB
SCF converged after 19 iterations
Magnetization: 0.0000 μB (341.5000 up, 341.5000 down)
Absolute magnetization: 0.0001 μB (∫|ρ↑−ρ↓|, with the PAW one-centre terms)
E sigma→0 (E₀):  -312557.996201 eV

Our DFT code, spin-polarised r²SCAN, polymorph S73, seeded moments: opposed 1 (some lines and columns)
Crystal: 64 atoms, lattice volume = 1230.801 Å³
Starting moments: Σ|m| = 64 μB on 64 of 64 sites
SCF iter   1: F=-312314.067863 eV  dr2=3.52e2  M=-1.713 μB ∫|m|=13.837 μB
SCF iter   2: F=-312523.375363 eV  dr2=6.35e1  M=-0.000 μB ∫|m|=8.393 μB
SCF iter  11: F=-312557.996078 eV  dr2=1.44e-4  M=0.000 μB ∫|m|=0.048 μB
SCF iter  20: F=-312557.996201 eV  dr2=2.92e-10  M=0.000 μB ∫|m|=0.000 μB
SCF converged after 20 iterations
Magnetization: 0.0000 μB (341.5000 up, 341.5000 down)
Absolute magnetization: 0.0000 μB (∫|ρ↑−ρ↓|, with the PAW one-centre terms)
E sigma→0 (E₀):  -312557.996201 eV

Our DFT code, spin-polarised r²SCAN, polymorph S73, seeded moments: opposed 2 (some lines and columns)
Crystal: 64 atoms, lattice volume = 1230.801 Å³
Starting moments: Σ|m| = 64 μB on 64 of 64 sites
SCF iter   1: F=-312314.698393 eV  dr2=3.52e2  M=0.515 μB ∫|m|=13.460 μB
SCF iter   2: F=-312525.036618 eV  dr2=6.09e1  M=-0.000 μB ∫|m|=8.112 μB
SCF iter  11: F=-312557.996080 eV  dr2=1.42e-4  M=0.000 μB ∫|m|=0.048 μB
SCF iter  20: F=-312557.996201 eV  dr2=2.42e-10  M=0.000 μB ∫|m|=0.000 μB
SCF converged after 20 iterations
Magnetization: 0.0000 μB (341.5000 up, 341.5000 down)
Absolute magnetization: 0.0000 μB (∫|ρ↑−ρ↓|, with the PAW one-centre terms)
E sigma→0 (E₀):  -312557.996201 eV

Fixed total moments in r²SCAN, polymorph S73
M (μB a cell)  E (eV)         above M = 0 (meV a cell)
1.6            -312557.40437  591.83
3.2            -312556.14553  1850.67
6.4            -312552.30107  5695.13
12.8           -312541.07956  16916.64
25.6           -312509.55984  48436.36

Our DFT code, spin-polarised r²SCAN, polymorph S82, seeded moments: parallel (some lines and columns)
Crystal: 64 atoms, lattice volume = 1207.286 Å³
Starting moments: Σ|m| = 64 μB on 64 of 64 sites
SCF iter   1: F=-312320.078517 eV  dr2=3.46e2  M=4.200 μB ∫|m|=12.496 μB
SCF iter   2: F=-312525.104038 eV  dr2=6.13e1  M=1.000 μB ∫|m|=7.537 μB
SCF iter  10: F=-312557.955624 eV  dr2=6.25e-4  M=-0.000 μB ∫|m|=0.241 μB
SCF iter  19: F=-312557.957070 eV  dr2=1.91e-9  M=-0.000 μB ∫|m|=0.000 μB
SCF converged after 19 iterations
Magnetization: -0.0000 μB (341.5000 up, 341.5000 down)
Absolute magnetization: 0.0001 μB (∫|ρ↑−ρ↓|, with the PAW one-centre terms)
E sigma→0 (E₀):  -312557.957070 eV

Our DFT code, spin-polarised r²SCAN, polymorph S82, seeded moments: opposed 1 (some lines and columns)
Crystal: 64 atoms, lattice volume = 1207.286 Å³
Starting moments: Σ|m| = 64 μB on 64 of 64 sites
SCF iter   1: F=-312322.199747 eV  dr2=3.44e2  M=-1.000 μB ∫|m|=13.822 μB
SCF iter   2: F=-312531.042001 eV  dr2=4.99e1  M=0.000 μB ∫|m|=8.153 μB
SCF iter  11: F=-312557.956933 eV  dr2=1.43e-4  M=-0.000 μB ∫|m|=0.051 μB
SCF iter  20: F=-312557.957070 eV  dr2=2.15e-10  M=-0.000 μB ∫|m|=0.000 μB
SCF converged after 20 iterations
Magnetization: -0.0000 μB (341.5000 up, 341.5000 down)
Absolute magnetization: 0.0000 μB (∫|ρ↑−ρ↓|, with the PAW one-centre terms)
E sigma→0 (E₀):  -312557.957070 eV

Our DFT code, spin-polarised r²SCAN, polymorph S82, seeded moments: opposed 2 (some lines and columns)
Crystal: 64 atoms, lattice volume = 1207.286 Å³
Starting moments: Σ|m| = 64 μB on 64 of 64 sites
SCF iter   1: F=-312319.957547 eV  dr2=3.46e2  M=0.663 μB ∫|m|=13.656 μB
SCF iter   2: F=-312525.985544 eV  dr2=5.89e1  M=-0.108 μB ∫|m|=8.229 μB
SCF iter  11: F=-312557.956941 eV  dr2=1.45e-4  M=0.000 μB ∫|m|=0.049 μB
SCF iter  20: F=-312557.957070 eV  dr2=2.03e-10  M=-0.000 μB ∫|m|=0.000 μB
SCF converged after 20 iterations
Magnetization: -0.0000 μB (341.5000 up, 341.5000 down)
Absolute magnetization: 0.0000 μB (∫|ρ↑−ρ↓|, with the PAW one-centre terms)
E sigma→0 (E₀):  -312557.957070 eV

Fixed total moments in r²SCAN, polymorph S82
M (μB a cell)  E (eV)         above M = 0 (meV a cell)
1.6            -312557.47547  481.60
3.2            -312556.23376  1723.31
6.4            -312552.31875  5638.32
12.8           -312541.16552  16791.55
25.6           -312509.7485   48208.57

Our DFT code, spin-polarised r²SCAN, polymorph S95, seeded moments: parallel (some lines and columns)
Crystal: 64 atoms, lattice volume = 1219.148 Å³
Starting moments: Σ|m| = 64 μB on 64 of 64 sites
SCF iter   1: F=-312316.988646 eV  dr2=3.50e2  M=4.582 μB ∫|m|=12.786 μB
SCF iter   2: F=-312520.144158 eV  dr2=6.92e1  M=0.998 μB ∫|m|=7.656 μB
SCF iter  11: F=-312557.925428 eV  dr2=1.82e-4  M=0.000 μB ∫|m|=0.049 μB
SCF iter  20: F=-312557.925556 eV  dr2=6.88e-10  M=0.000 μB ∫|m|=0.000 μB
SCF converged after 20 iterations
Magnetization: 0.0000 μB (341.5000 up, 341.5000 down)
Absolute magnetization: 0.0000 μB (∫|ρ↑−ρ↓|, with the PAW one-centre terms)
E sigma→0 (E₀):  -312557.925556 eV

Our DFT code, spin-polarised r²SCAN, polymorph S95, seeded moments: opposed 1 (some lines and columns)
Crystal: 64 atoms, lattice volume = 1219.148 Å³
Starting moments: Σ|m| = 64 μB on 64 of 64 sites
SCF iter   1: F=-312321.781263 eV  dr2=3.44e2  M=-0.532 μB ∫|m|=13.656 μB
SCF iter   2: F=-312530.605377 eV  dr2=5.06e1  M=0.000 μB ∫|m|=7.976 μB
SCF iter  11: F=-312557.925429 eV  dr2=1.47e-4  M=0.000 μB ∫|m|=0.050 μB
SCF iter  20: F=-312557.925556 eV  dr2=4.26e-10  M=0.000 μB ∫|m|=0.000 μB
SCF converged after 20 iterations
Magnetization: 0.0000 μB (341.5000 up, 341.5000 down)
Absolute magnetization: 0.0000 μB (∫|ρ↑−ρ↓|, with the PAW one-centre terms)
E sigma→0 (E₀):  -312557.925556 eV

Our DFT code, spin-polarised r²SCAN, polymorph S95, seeded moments: opposed 2 (some lines and columns)
Crystal: 64 atoms, lattice volume = 1219.148 Å³
Starting moments: Σ|m| = 64 μB on 64 of 64 sites
SCF iter   1: F=-312324.588534 eV  dr2=3.41e2  M=0.631 μB ∫|m|=13.613 μB
SCF iter   2: F=-312524.864395 eV  dr2=6.10e1  M=0.000 μB ∫|m|=8.226 μB
SCF iter  11: F=-312557.925429 eV  dr2=1.54e-4  M=0.000 μB ∫|m|=0.049 μB
SCF iter  20: F=-312557.925556 eV  dr2=4.02e-10  M=0.000 μB ∫|m|=0.000 μB
SCF converged after 20 iterations
Magnetization: 0.0000 μB (341.5000 up, 341.5000 down)
Absolute magnetization: 0.0000 μB (∫|ρ↑−ρ↓|, with the PAW one-centre terms)
E sigma→0 (E₀):  -312557.925556 eV

Fixed total moments in r²SCAN, polymorph S95
M (μB a cell)  E (eV)         above M = 0 (meV a cell)
1.6            -312557.28636  639.19
3.2            -312556.10931  1816.25
6.4            -312552.32905  5596.50
12.8           -312541.3134   16612.15
25.6           -312509.34232  48583.23
